# A search for hops corrected by DFT for S21: Zr5Po4F12

Its self-consistent runs. VASP's pressures are less well converged than its energies
| Program | Functional | Cutoff (eV) | Cell | Å³/atom | k-points | Energy (eV) | Pressure (GPa) | Largest force (eV/Å) |
| --- | --- | --- | --- | --- | --- | --- | --- | --- |
| VASP | r2scan+rvv10 | 600 | Zr20Po15F48 | 19.918 | 3 | −1756.46559 | −0.266 | 0.6526 |
| VASP | r2scan+rvv10 | 600 | Zr20Po15F48 | 19.918 | 3 | −1756.69262 | −0.359 | 0.3488 |
| VASP | r2scan+rvv10 | 600 | Zr20Po15F48 | 19.918 | 3 | −1756.73257 | −0.405 | 0.3622 |
| VASP | r2scan+rvv10 | 600 | Zr20Po15F48 | 19.918 | 3 | −1756.76373 | −0.320 | 0.1846 |
| VASP | r2scan+rvv10 | 600 | Zr20Po15F48 | 19.918 | 3 | −1756.78187 | −0.378 | 0.1531 |
| VASP | r2scan+rvv10 | 600 | Zr20Po15F48 | 19.918 | 3 | −1756.22034 | −0.001 | 0.5814 |
| VASP | r2scan+rvv10 | 600 | Zr20Po15F48 | 19.918 | 3 | −1756.42194 | −0.077 | 0.1980 |
| VASP | r2scan+rvv10 | 600 | Zr20Po15F48 | 19.918 | 3 | −1756.45793 | −0.048 | 0.1326 |
| VASP | r2scan+rvv10 | 600 | Zr20Po15F48 | 19.918 | 3 | −1756.33835 | −0.065 | 1.1084 |
| VASP | r2scan+rvv10 | 600 | Zr20Po15F48 | 19.918 | 3 | −1756.54655 | −0.354 | 0.7164 |
| VASP | r2scan+rvv10 | 600 | Zr20Po15F48 | 19.918 | 3 | −1756.71375 | −0.230 | 0.4180 |
| VASP | r2scan+rvv10 | 600 | Zr20Po15F48 | 19.918 | 3 | −1756.76551 | −0.187 | 0.2855 |
| VASP | r2scan+rvv10 | 600 | Zr20Po15F48 | 19.918 | 3 | −1756.11331 | −0.488 | 0.8117 |
| VASP | r2scan+rvv10 | 600 | Zr20Po15F48 | 19.918 | 3 | −1756.42664 | −0.562 | 0.5595 |
| VASP | r2scan+rvv10 | 600 | Zr20Po15F48 | 19.918 | 3 | −1756.47306 | −0.524 | 0.2794 |
| VASP | r2scan+rvv10 | 600 | Zr20Po15F48 | 19.918 | 3 | −1756.50114 | −0.510 | 0.1135 |
| VASP | r2scan+rvv10 | 600 | Zr20Po15F48 | 19.918 | 3 | −1756.50769 | −0.564 | 0.1245 |
| VASP | r2scan+rvv10 | 600 | Zr20Po15F48 | 19.918 | 3 | −1756.00448 | −0.359 | 0.8124 |
| VASP | r2scan+rvv10 | 600 | Zr20Po15F48 | 19.918 | 3 | −1756.34453 | −0.722 | 0.4711 |
| VASP | r2scan+rvv10 | 600 | Zr20Po15F48 | 19.918 | 3 | −1756.34349 | −0.539 | 0.4972 |
| VASP | r2scan+rvv10 | 600 | Zr20Po15F48 | 19.918 | 3 | −1756.42919 | −0.599 | 0.3579 |
| VASP | r2scan+rvv10 | 600 | Zr20Po15F48 | 19.918 | 3 | −1756.44046 | −0.644 | 0.3824 |
| VASP | r2scan+rvv10 | 600 | Zr20Po15F48 | 19.918 | 3 | −1756.45374 | −0.576 | 0.4058 |
